# Thermoelectric transport: RbXeF3, polymorph S3

The nominal charges in RbXeF3 are Rb +1, Xe +2 and F -1.

Seebeck coefficient from the bands alone at 300 K, by net doping, for S3 with a gap of 5.63 eV, in μV/K (VASP, r²SCAN without spin–orbit coupling; BoltzTraP2; ± is the largest change with a tenth of the k-points left out)
| State | Carriers | 10¹⁸ per cm³ | 10¹⁹ | 10²⁰ | 10¹⁹, with the rate following the density of states |
| --- | --- | --- | --- | --- | --- |
| S3 | holes (too heavy for band transport) | +796 | +598 ± 1 | +400 | +545 |
| S3 | electrons (too heavy for band transport) | −640 | −441 ± 1 | −242 | −448 |

No power factor or zT
Neither is given for holes and electrons, since their scattering wasn't calculated.
